# A search for spin spirals for S73: SrCoCu3O4

Its self-consistent runs, the preliminary ones and those for corrections included. Energies and band edges depend on the cutoff and k-points, and different programs and functionals share no zero. A gap that is reported also takes in k-points off these meshes
| Program | Functional | Cutoff (eV) | Cell | Å³/atom | k-points | Energy (eV) | Band edges on its mesh (eV) | Pressure (GPa) | Largest force (eV/Å) |
| --- | --- | --- | --- | --- | --- | --- | --- | --- | --- |
| Our DFT code | r2scan+rvv10 (spin) | 500 | Sr4Cu12Co4O16 | 13.891 | 74 | −123394.82705 | 9.3102 9.7704 | −0.235 | 0.0636 |
| Our DFT code | r2scan+rvv10 (spin) | 500 | Sr2Cu6Co2O8 | 13.891 | 148 | −61697.39455 | 9.3341 9.7912 | −0.229 | 0.0635 |
| Our DFT code | r2scan+rvv10 (spin) | 500 | Sr4Cu12Co4O16 | 13.891 | 52 | −123394.78588 | 9.3035 9.8242 | −0.222 | 0.0600 |
| Our DFT code | r2scan+rvv10 (spin) | 500 | Sr4Cu12Co4O16 | 13.891 | 52 | −123394.79271 | 9.2981 9.6901 | −0.206 | 0.0598 |
| Our DFT code | r2scan+rvv10 (spin) | 500 | Sr4Cu12Co4O16 | 13.891 | 74 | −123394.83243 | 9.2996 9.7660 | −0.244 | 0.0722 |
| Our DFT code | r2scan+rvv10 (spin) | 500 | Sr4Cu12Co4O16 | 13.891 | 74 | −123394.79388 | 9.3100 9.7428 | −0.223 | 0.0620 |
| Our DFT code | r2scan+rvv10 (spin) | 500 | Sr4Cu12Co4O16 | 13.891 | 74 | −123394.80341 | 9.3152 9.7159 | −0.217 | 0.0742 |
| Our DFT code | r2scan+rvv10 (spin) | 500 | Sr4Cu12Co4O16 | 13.891 | 74 | −123394.81734 | 9.2839 9.7802 | −0.227 | 0.0604 |
| Our DFT code | r2scan+rvv10 (spin) | 500 | Sr4Cu12Co4O16 | 13.891 | 74 | −123394.78224 | 9.2905 9.7502 | −0.199 | 0.0620 |
| Our DFT code | r2scan+rvv10 (spin) | 500 | Sr4Cu12Co4O16 | 13.891 | 74 | −123394.80501 | 9.3118 9.7097 | −0.218 | 0.0759 |
| Our DFT code | r2scan+rvv10 (spin) | 500 | Sr4Cu12Co4O16 | 13.891 | 46 | −123394.77768 |  | −0.170 | 0.0288 |
| Our DFT code | r2scan+rvv10 (spin) | 500 | Sr2Cu6Co2O8 | 13.891 | 89 | −61697.38882 |  | −0.170 | 0.0288 |
| Our DFT code | r2scan+rvv10 (spin) | 500 | Sr4Cu12Co4O16 | 13.891 | 52 | −123394.77765 |  | −0.170 | 0.0288 |
| Our DFT code | r2scan+rvv10 (spin) | 500 | Sr4Cu12Co4O16 | 13.891 | 74 | −123394.77766 |  | −0.170 | 0.0288 |
| Our DFT code | r2scan+rvv10 (spin) | 500 | Sr4Cu12Co4O16 | 13.891 | 74 | −123394.77764 |  | −0.170 | 0.0288 |
| Our DFT code | r2scan+rvv10 (spin) | 500 | Sr4Cu12Co4O16 | 13.891 | 73 | −123394.81979 | 9.3094 9.7553 | −0.229 | 0.0725 |
| Our DFT code | r2scan+rvv10 (spin) | 500 | Sr4Cu12Co4O16 | 13.891 | 73 | −123394.82702 | 9.3102 9.7704 | −0.235 | 0.0636 |
